# Phonons of F3 in DFT: Cs2SrRhCl7

Calculated with VASP (r²SCAN+rVV10) and phonopy.

## The displacements

| Run | Atom | Displacement (Å) | Energy above the undisplaced cell (meV) | Restoring force over displacement (eV/Å²) | Electronic steps |
| --- | --- | --- | --- | --- | --- |
| 1 | Cl 1 | −0.0001 0.0200 −0.0000 | 1.33 | 6.268 | 12 |
| 2 | Cl 1 | 0.0044 −0.0077 −0.0179 | 0.56 | 3.086 | 13 |
| 3 | Cl 1 | −0.0176 −0.0094 0.0000 | 1.89 | 9.072 | 13 |
| 4 | Cl 5 | −0.0001 0.0200 −0.0000 | 0.47 | 2.839 | 19 |
| 5 | Cl 5 | 0.0044 −0.0077 −0.0179 | 1.59 | 7.310 | 13 |
| 6 | Cl 5 | −0.0176 −0.0094 0.0000 | 0.57 | 2.024 | 40 |
| 7 | Cl 9 | −0.0001 0.0200 −0.0000 | 0.48 | 2.589 | 10 |
| 8 | Cl 9 | 0.0044 −0.0077 −0.0179 | 1.70 | 8.811 | 12 |
| 9 | Cl 9 | −0.0176 −0.0094 0.0000 | 0.83 | 3.477 | 14 |
| 10 | Cl 13 | −0.0001 0.0200 −0.0000 | 0.67 | 2.626 | 13 |
| 11 | Cl 13 | 0.0044 −0.0077 −0.0179 | 0.46 | 2.954 | 13 |
| 12 | Cl 13 | −0.0176 −0.0094 0.0000 | 0.29 | 1.499 | 13 |
| 13 | Cl 17 | −0.0001 0.0200 −0.0000 | 1.36 | 6.321 | 12 |
| 14 | Cl 17 | 0.0044 −0.0077 −0.0179 | 0.83 | 4.234 | 12 |
| 15 | Cl 17 | −0.0176 −0.0094 0.0000 | 0.67 | 4.501 | 12 |
| 16 | Cl 21 | −0.0001 0.0200 −0.0000 | 1.33 | 6.189 | 40 |
| 17 | Cl 21 | 0.0044 −0.0077 −0.0179 | 0.55 | 3.081 | 13 |
| 18 | Cl 21 | −0.0176 −0.0094 0.0000 | 1.98 | 9.183 | 12 |
| 19 | Cl 41 | −0.0001 0.0200 −0.0000 | 1.27 | 6.177 | 13 |
| 20 | Cl 41 | 0.0044 −0.0077 −0.0179 | 0.94 | 4.477 | 14 |
| 21 | Cl 41 | −0.0176 −0.0094 0.0000 | 0.67 | 4.058 | 12 |
| 22 | Sr 57 | −0.0001 0.0200 −0.0000 | 1.01 | 4.371 | 15 |
| 23 | Sr 57 | 0.0044 −0.0077 −0.0179 | 1.03 | 5.269 | 12 |
| 24 | Sr 57 | −0.0176 −0.0094 0.0000 | 0.73 | 3.504 | 11 |
| 25 | Rh 65 | −0.0001 0.0200 −0.0000 | 4.12 | 20.176 | 14 |
| 26 | Rh 65 | 0.0044 −0.0077 −0.0179 | 4.06 | 20.353 | 12 |
| 27 | Rh 65 | −0.0176 −0.0094 0.0000 | 4.02 | 20.667 | 12 |
| 28 | Cs 73 | −0.0001 0.0200 −0.0000 | 0.47 | 2.505 | 12 |
| 29 | Cs 73 | 0.0044 −0.0077 −0.0179 | 0.58 | 2.561 | 13 |
| 30 | Cs 73 | −0.0176 −0.0094 0.0000 | 0.37 | 1.774 | 11 |
| 31 | Cs 81 | −0.0001 0.0200 −0.0000 | 0.32 | 1.688 | 12 |
| 32 | Cs 81 | 0.0044 −0.0077 −0.0179 | 0.44 | 1.793 | 11 |
| 33 | Cs 81 | −0.0176 −0.0094 0.0000 | 0.53 | 2.428 | 13 |
| 34 | Cl 1 | 0.0001 −0.0200 0.0000 | 1.21 | 6.507 | 11 |
| 35 | Cl 1 | −0.0044 0.0077 0.0179 | 0.67 | 3.088 | 12 |
| 36 | Cl 1 | 0.0176 0.0094 −0.0000 | 1.61 | 8.417 | 12 |
| 37 | Cl 5 | 0.0001 −0.0200 0.0000 | 0.67 | 2.875 | 12 |
| 38 | Cl 5 | −0.0044 0.0077 0.0179 | 1.41 | 7.666 | 17 |
| 39 | Cl 5 | 0.0176 0.0094 −0.0000 | 0.23 | 2.032 | 40 |
| 40 | Cl 9 | 0.0001 −0.0200 0.0000 | 0.54 | 2.545 | 13 |
| 41 | Cl 9 | −0.0044 0.0077 0.0179 | 1.69 | 8.180 | 13 |
| 42 | Cl 9 | 0.0176 0.0094 −0.0000 | 0.55 | 3.447 | 11 |
| 43 | Cl 13 | 0.0001 −0.0200 0.0000 | 0.38 | 2.640 | 13 |
| 44 | Cl 13 | −0.0044 0.0077 0.0179 | 0.72 | 2.952 | 13 |
| 45 | Cl 13 | 0.0176 0.0094 −0.0000 | 0.30 | 1.482 | 12 |
| 46 | Cl 17 | 0.0001 −0.0200 0.0000 | 1.21 | 6.520 | 13 |
| 47 | Cl 17 | −0.0044 0.0077 0.0179 | 0.86 | 4.245 | 12 |
| 48 | Cl 17 | 0.0176 0.0094 −0.0000 | 1.12 | 4.528 | 13 |
| 49 | Cl 21 | 0.0001 −0.0200 0.0000 | 1.18 | 6.371 | 40 |
| 50 | Cl 21 | −0.0044 0.0077 0.0179 | 0.68 | 3.058 | 12 |
| 51 | Cl 21 | 0.0176 0.0094 −0.0000 | 1.53 | 8.475 | 13 |
| 52 | Cl 41 | 0.0001 −0.0200 0.0000 | 1.25 | 6.473 | 13 |
| 53 | Cl 41 | −0.0044 0.0077 0.0179 | 0.85 | 4.450 | 12 |
| 54 | Cl 41 | 0.0176 0.0094 −0.0000 | 0.94 | 4.015 | 13 |
| 55 | Sr 57 | 0.0001 −0.0200 0.0000 | 0.71 | 4.277 | 13 |
| 56 | Sr 57 | −0.0044 0.0077 0.0179 | 1.09 | 5.319 | 11 |
| 57 | Sr 57 | 0.0176 0.0094 −0.0000 | 0.66 | 3.496 | 13 |
| 58 | Rh 65 | 0.0001 −0.0200 0.0000 | 3.98 | 20.329 | 10 |
| 59 | Rh 65 | −0.0044 0.0077 0.0179 | 4.06 | 20.325 | 12 |
| 60 | Rh 65 | 0.0176 0.0094 −0.0000 | 4.26 | 20.771 | 12 |
| 61 | Cs 73 | 0.0001 −0.0200 0.0000 | 0.53 | 2.538 | 11 |
| 62 | Cs 73 | −0.0044 0.0077 0.0179 | 0.43 | 2.513 | 11 |
| 63 | Cs 73 | 0.0176 0.0094 −0.0000 | 0.33 | 1.762 | 14 |
| 64 | Cs 81 | 0.0001 −0.0200 0.0000 | 0.35 | 1.707 | 13 |
| 65 | Cs 81 | −0.0044 0.0077 0.0179 | 0.27 | 1.807 | 13 |
| 66 | Cs 81 | 0.0176 0.0094 −0.0000 | 0.43 | 2.437 | 13 |

## The run that the report quotes

```
DAV:   4    -0.125942955751E+04    0.11923E+00   -0.35605E-01  1464   0.246E+00    0.545E-01
DAV:   5    -0.125943509134E+04   -0.55338E-02   -0.49464E-02  1168   0.378E-01    0.603E-01
DAV:   6    -0.125943514373E+04   -0.52386E-04   -0.31121E-03  1496   0.139E-01    0.609E-01
DAV:   7    -0.125943516689E+04   -0.23161E-04   -0.17614E-04  1280   0.300E-02    0.492E-01
DAV:   8    -0.125943531169E+04   -0.14480E-03   -0.74446E-04  1344   0.870E-02    0.116E-01
DAV:   9    -0.125943531809E+04   -0.64006E-05   -0.16647E-04  1256   0.305E-02    0.138E-01
DAV:  10    -0.125943531549E+04    0.26069E-05   -0.18229E-05   976   0.977E-03
   1 F= -.12594353E+04 E0= -.12594353E+04  d E =-.287469E-40
```

```
  FREE ENERGIE OF THE ION-ELECTRON SYSTEM (eV)
  ---------------------------------------------------
  free  energy   TOTEN  =     -1259.43531549 eV

  energy  without entropy=    -1259.43531549  energy(sigma->0) =    -1259.43531549
 POSITION                                       TOTAL-FORCE (eV/Angst)
 -----------------------------------------------------------------------------------
     -6.86329     -9.38432    -10.53776         0.007577     -0.003593      0.001420
     -0.17704      5.02220    -10.56306         0.007675     -0.003729      0.001158
     -6.90558     -2.18465    -10.54313         0.007431     -0.004276      0.001195
     -0.13475     -2.17747    -10.55770         0.007662     -0.003830      0.001189
     -8.67680      5.31223     -5.03224         0.007011     -0.032170      0.003101
     -1.90597      5.31941     -5.04681         0.007002      0.004727      0.006269
     -8.63451     -1.88744     -5.02687         0.007042      0.005518      0.006304
     -1.86368     -1.88026     -5.04145         0.007111      0.004709      0.006256
     -8.49093      5.42800     -0.31997         0.006939     -0.038857     -0.005408
     -1.72010      5.43518     -0.33454         0.006787      0.001459     -0.000456
     -8.44864     -1.77167     -0.31461         0.006796      0.002050     -0.000477
     -1.76239     12.63485     -0.33991         0.006748      0.001514     -0.000486
    -11.92795      2.62399     -5.88868         0.003928     -0.007188     -0.002262
     -5.15712      2.63117     -5.90325         0.002628     -0.007163     -0.001990
    -11.88566     -4.57568     -5.88332         0.002905     -0.006211     -0.004100
     -5.11483     -4.56850     -5.89789         0.003882     -0.006097     -0.004226
    -10.18880     -9.40941    -10.43760        -0.010174     -0.004361     -0.000571
     -3.50255      4.99711    -10.46290        -0.010003     -0.004319     -0.000533
    -10.23109     -2.20974    -10.44296        -0.009970     -0.004469     -0.000712
     -3.46026     -2.20256    -10.45753        -0.009903     -0.004790     -0.000710
     -6.86622      6.99958     -2.79038        -0.030422     -0.086630     -0.000227
     -0.09539      7.00675     -2.80495         0.012097     -0.004957      0.000957
     -6.82393     -0.20009     -2.78501         0.012849     -0.003370      0.000802
     -0.05310     -0.19292     -2.79959         0.009390     -0.006526      0.000889
    -10.28663      1.70519    -10.29157        -0.012577      0.004307     -0.000768
     -3.51580      1.71237    -10.30614        -0.012550      0.004033     -0.000875
    -10.24434     -5.49448    -10.28620        -0.012307      0.004262     -0.000861
     -3.47351     -5.48730    -10.30077        -0.012459      0.004510     -0.001019
     -6.87947      3.71483     -2.63362         0.058514     -0.083333      0.006155
     -0.10865      3.72201     -2.64819         0.010597      0.003512      0.000667
     -6.83718     -3.48484     -2.62826         0.009818      0.005338      0.000747
     -0.15094     10.92168     -2.65356         0.012839      0.002482      0.000846
     -8.57734    -11.12258    -12.75124        -0.007157     -0.001381      0.001276
     -1.89110      3.28394    -12.77654        -0.006421     -0.001511      0.001302
     -8.61963     -3.92291    -12.75661        -0.006445     -0.001459     -0.000500
     -1.84881     -3.91573    -12.77118        -0.007135     -0.001453     -0.000282
     -5.22490      6.08077     -7.19326        -0.003330      0.006329      0.003443
      1.54593      6.08795     -7.20784        -0.003312      0.007094      0.003454
     -5.18261     -1.11890     -7.18790        -0.003395      0.007029      0.003433
      1.58822     -1.11172     -7.20247        -0.003304      0.006349      0.003563
    -10.24405      7.00676     -2.67522         0.036765     -0.084292     -0.002777
     -3.47322      7.01394     -2.68979        -0.003860     -0.003634      0.001122
    -10.20176     -0.19291     -2.66985        -0.007287     -0.000535      0.001043
     -3.43093     -0.18573     -2.68442        -0.006510     -0.002227      0.001130
     -8.47605      3.39254     -8.04971        -0.007031     -0.005058     -0.006850
     -1.70522      3.39971     -8.06428        -0.007166     -0.004815     -0.005971
     -8.43376     -3.80713     -8.04434        -0.007110     -0.004730     -0.007485
     -1.66293     -3.79996     -8.05891        -0.006908     -0.004828     -0.006803
     -6.90880      1.69801    -10.40673         0.007064      0.001128     -0.001104
     -0.13797      1.70518    -10.42130         0.006952      0.001449     -0.001069
     -6.86651     -5.50166    -10.40137         0.006986      0.001561     -0.001220
     -0.09568     -5.49449    -10.41594         0.006887      0.001595     -0.001047
    -10.20498      3.68974     -2.53346        -0.054258     -0.084059      0.007101
     -3.43416      3.69692     -2.54803        -0.010624      0.001696     -0.000901
    -10.16269     -3.50993     -2.52809        -0.007360      0.004698     -0.001168
     -3.47645     10.89659     -2.55339        -0.008182      0.002907     -0.001133
     -5.28585      3.51934     -8.63695         0.005857     -0.006773      0.002322
      1.48498      3.52651     -8.65152         0.005838     -0.007477      0.003633
     -5.24356     -3.68033     -8.63159         0.005887     -0.007315      0.003836
      1.52727     -3.67316     -8.64616         0.006234     -0.006974      0.002577
    -11.86700      5.18543     -4.44500        -0.006564      0.018195     -0.004075
     -5.09617      5.19261     -4.45957        -0.005298      0.018305     -0.004190
    -11.82471     -2.01424     -4.43963        -0.005994      0.005883     -0.003202
     -5.05388     -2.00706     -4.45420        -0.005930      0.005918     -0.003161
     -8.55595      5.34707     -2.65308        -0.007311      0.402984      0.000836
     -1.78523      5.37425     -2.66767        -0.004294     -0.000012      0.000270
     -8.51377     -1.83260     -2.64773        -0.004224     -0.005573      0.000423
     -1.74294     -1.82542     -2.66231        -0.004141      0.000020      0.000187
     -8.59679      3.33770    -10.42885         0.004223      0.003685     -0.000876
     -1.82596      3.34487    -10.44342         0.004269      0.004002     -0.001109
     -8.55450     -3.86197    -10.42348         0.004450      0.004384      0.000998
     -1.78367     -3.85480    -10.43805         0.004185      0.004147      0.000513
     -8.50691     -7.53867     -8.15190         0.000411      0.001420      0.004264
     -1.82066      6.86784     -8.17719         0.000339      0.001573      0.003631
     -8.54920     -0.33900     -8.15726         0.000393      0.001480      0.003314
     -1.77837     -0.33183     -8.17183         0.000500      0.001729      0.003626
     -8.56136      1.84410     -4.91932        -0.000550     -0.004558     -0.007368
     -1.79054      1.85128     -4.93389         0.000463     -0.001980     -0.003578
     -8.51907     -5.35557     -4.91396        -0.000268     -0.005311     -0.000237
     -1.83283      9.05095     -4.93926        -0.001243     -0.001974     -0.003516
     -8.46425      1.76071     -0.10694         0.002762     -0.001216      0.008521
     -1.69343      1.76789     -0.12152         0.003349      0.000643      0.005213
     -8.50654      8.96038     -0.11231         0.002617     -0.000823      0.002206
     -1.73572      8.96756     -0.12688         0.002067      0.000640      0.005255
     -8.60402     -7.45528    -12.96427        -0.002728     -0.001373     -0.005282
     -1.83319     -7.44811    -12.97884        -0.002640     -0.001320     -0.005276
     -8.64631     -0.25561    -12.96964        -0.002809      0.001796     -0.005338
     -1.87548     -0.24844    -12.98421        -0.002575      0.001475     -0.005249
 -----------------------------------------------------------------------------------
    total drift:                               -0.000355      0.002076      0.000028
```

## Frequencies at the wave vectors that the supercell holds, in THz

(0.500, 0.000, 0.000): 0.90 0.91 0.98 1.12 1.26 1.44 1.56 1.65 1.74 1.77 1.81 1.94 1.99 2.05 2.05 2.23 2.28 2.30 2.33 2.35 2.37 2.66 2.70 2.80 2.83 2.99 3.24 3.41 3.62 3.66 3.75 4.01 4.30 4.59 4.61 4.61 4.77 4.80 5.05 5.08 5.26 5.27 5.43 5.46 5.46 5.49 5.50 5.56 5.73 5.80 6.20 6.27 6.33 6.42 8.21 8.34 8.52 8.52 8.89 8.95 9.14 9.14 9.53 9.59 9.80 9.82

(−0.250, 0.500, 0.500): 0.97 1.04 1.14 1.30 1.36 1.40 1.45 1.52 1.58 1.60 1.72 1.80 1.85 1.94 1.98 2.06 2.11 2.14 2.19 2.46 2.49 2.60 2.81 2.82 3.02 3.11 3.15 3.34 3.46 3.65 3.73 3.78 4.39 4.58 4.66 4.72 4.77 4.84 4.97 5.14 5.29 5.30 5.46 5.50 5.54 5.57 5.65 5.68 5.78 5.79 6.07 6.08 6.39 6.44 8.22 8.37 8.40 8.40 8.94 8.99 9.38 9.38 9.49 9.52 9.65 9.72

Further known sources of error: the electrons' incomplete convergence; the phonons' missing dipole–dipole term.
